# Local structure and the atoms' vibrations: VCo5F20, polymorph S6

The nominal charges in VCo5F20 are V +5, Co +3 and F -1.

Local structure and the atoms' vibrations of polymorph S6: near contacts, from the learned potential's harmonic phonons
| Pair | Contacts in the primitive cell | Mean length (Å) | Static variance (Å²) | Thermal σ² at 20 K (Å²) | At 300 K | Range of lengths (Å) | Range of σ² at 300 K |
| --- | --- | --- | --- | --- | --- | --- | --- |
| V–F from 1.69 Å | 8 | 1.709 | 0.0002 | 0.0016 | 0.0017 | 1.691 to 1.725 | 0.0016 to 0.0018 |
| V–F from 1.95 Å | 4 | 1.971 | 0.0002 | 0.0032 | 0.0052 | 1.954 to 1.989 | 0.0050 to 0.0054 |
| Co–F from 1.71 Å | 58 | 1.901 | 0.0031 | 0.0028 | 0.0043 | 1.708 to 1.995 | 0.0017 to 0.0062 |
| Co–F from 2.26 Å | 2 | 2.272 | 0.0001 | 0.0069 | 0.0251 | 2.264 to 2.281 | 0.0239 to 0.0262 |

The atoms' vibrations in S6, where β is the reduced partition function ratio for a nominal isotope one unit heavier than the element's mean mass
| Element | Kinetic energy at 300 K (meV) | Mean force constant (N/m) | 1000 ln β per mass unit at 300 K | At 600 K |
| --- | --- | --- | --- | --- |
| F | 47.69 | 149 | 17.25 | 4.64 |
| V | 54.29 | 747 | 11.55 | 3.27 |
| Co | 45.66 | 346 | 4.44 | 1.17 |

Limits and warnings
The motion is harmonic, so the peaks are symmetric. These values have no error bar of their own.
The potential has no spins, so magnetic order, its heat capacity and its coupling to the lattice are left out.
In S6 47% of the rms force at 600 K isn't harmonic, so its values at that temperature and above are rough.
No separate long-range electric term is added to the phonons, so the splitting of longitudinal from transverse optical modes is missing at Γ and rough near it.

Wall time and hardware
The phonons, the pair distributions and the neutron spectra together, in the learned potential, for S6 (52 atoms in the cell): 99 s on one H100 and 20 CPU cores, both shared with up to five other calculations.
